# Local structure and the atoms' vibrations: Sr3Y13Al4, polymorph S10

Sr3Y13Al4 is treated as an alloy, with no charges.

Local structure and the atoms' vibrations of polymorph S10: near contacts, from the learned potential's harmonic phonons
| Pair | Contacts in the primitive cell | Mean length (Å) | Static variance (Å²) | Thermal σ² at 20 K (Å²) | At 300 K | Range of lengths (Å) | Range of σ² at 300 K |
| --- | --- | --- | --- | --- | --- | --- | --- |
| Al–Al | 14 | 3.727 | 0.0003 | 0.0068 | 0.0220 | 3.720 to 3.779 | 0.0194 to 0.0259 |
| Sr–Al from 3.50 Å | 2 | 3.501 | 0.0000 | 0.0052 | 0.0179 | 3.501 to 3.501 | 0.0179 to 0.0179 |
| Sr–Al from 4.47 Å | 4 | 4.543 | 0.0035 | 0.0063 | 0.0281 | 4.467 to 4.629 | 0.0263 to 0.0308 |
| Y–Al | 94 | 3.136 | 0.0025 | 0.0042 | 0.0111 | 3.073 to 3.250 | 0.0092 to 0.0139 |
| Sr–Sr from 3.72 Å | 27 | 3.894 | 0.0235 | 0.0043 | 0.0232 | 3.720 to 4.095 | 0.0155 to 0.0312 |
| Sr–Sr from 4.33 Å | 8 | 4.400 | 0.0034 | 0.0068 | 0.0560 | 4.327 to 4.490 | 0.0288 to 0.0879 |
| Sr–Y | 37 | 3.922 | 0.0478 | 0.0044 | 0.0259 | 3.480 to 4.335 | 0.0125 to 0.0633 |
| Y–Y from 3.33 Å | 178 | 3.603 | 0.0167 | 0.0033 | 0.0140 | 3.327 to 3.964 | 0.0091 to 0.0278 |
| Y–Y from 4.33 Å | 4 | 4.364 | 0.0006 | 0.0047 | 0.0281 | 4.334 to 4.390 | 0.0265 to 0.0298 |

The atoms' vibrations in S10, where β is the reduced partition function ratio for a nominal isotope one unit heavier than the element's mean mass
| Element | Kinetic energy at 300 K (meV) | Mean force constant (N/m) | 1000 ln β per mass unit at 300 K | At 600 K |
| --- | --- | --- | --- | --- |
| Al | 42.17 | 74 | 4.69 | 1.19 |
| Sr | 39.38 | 42 | 0.26 | 0.07 |
| Y | 39.83 | 75 | 0.45 | 0.11 |

Limits and warnings
The motion is harmonic, so the peaks are symmetric. These values have no error bar of their own.
With the force constants interpolated between the supercell's own wave vectors, S10 has imaginary modes down to 0.60i THz, which are left out of any sum that meets them. At q = (0, 1/2, 0) in the conventional cell's reciprocal axes, interpolation gives 0.60i THz, and a supercell that holds that wave vector gives 0.60i THz. So the structure may distort when cold, and values that hang on the lowest modes are unsure.
A shell ends at the widest gap in its distances that begins within 1.35 times the shortest. For loose contacts a small change of structure can move that end far, so their counts and means can't be compared between polymorphs. The Al–Al contacts stop at 3.779 Å, and the next is at 5.064 Å.

Wall time and hardware
The phonons, the pair distributions and the neutron spectra together, in the learned potential, for S10 (60 atoms in the cell): 140 s on one H100 and 20 CPU cores, both shared with up to five other calculations.
